# Powder patterns and thermal motion: K12Mg4Zn3Sn5F36, polymorph F2

DFT here is VASP in r²SCAN+rVV10.

The nominal charges in K12Mg4Zn3Sn5F36 are K +1, Mg +2, Zn +2, Sn +2 and F -1.

Conventional cell of ordering F2-7 at 300 K, from DFT's static cell and the learned potential's expansion by zero-point and thermal motion together
Polymorph F2 is an ensemble of orderings. Patterns were simulated for ordering F2-7 (P1, 60 atoms), ordering F2-1 (P1, 60 atoms) and ordering F2-25 (P1, 60 atoms), which stand for 55%, 29% and 16% of its weight at 300 K, each for itself and for any uncalculated orderings that are assigned to it. The drawn pattern is their sum with those weights. Each is a periodic ordering, so disorder within a crystal isn't included. The tables here are for ordering F2-7 alone.
| Space group | a (Å) | b | c | α (°) | β | γ |
| --- | --- | --- | --- | --- | --- | --- |
| P1 | 8.159 | 9.932 | 12.803 | 81.3 | 81.4 | 65.7 |

Its highest X-ray peaks from 2θ = 3.1° to 70°, simulated for a wavelength of 1.5406 Å and lines 0.12° wide, each given by the reflection that adds the most at its top, and how far the learned potential's own cell would shift that
| h k l | d (Å) | 2θ (°) | Peak's height (highest = 100) | Shift in 2θ (°) |
| --- | --- | --- | --- | --- |
| 0 1 4 | 3.069 | 29.07 | 100 | −0.11 |
| 2 2 −2 | 2.947 | 30.31 | 74 | −0.05 |
| −2 1 1 | 2.913 | 30.67 | 100 | −0.03 |
| 2 3 2 | 2.902 | 30.78 | 95 | −0.06 |
| 0 2 −5 | 2.111 | 42.80 | 69 | −0.26 |
| 4 2 1 | 2.040 | 44.38 | 83 | −0.02 |

Mean square displacements in ordering F2-7 at 300 K, in the learned potential (Å²)
| F | Mg | K | Zn | Sn |
| --- | --- | --- | --- | --- |
| 0.0191 | 0.0078 | 0.0166 | 0.0079 | 0.0118 |

Limits and warnings
Texture, absorption, anomalous scattering and diffuse scattering are left out.
Each ordering is periodic, so lines that come only from its order would be weaker, broader or absent in a disordered sample.
In ordering F2-7 50% of the rms force at 600 K isn't harmonic, so its values at that temperature and above are rough.
For K in ordering F2-7 50% of the rms force isn't harmonic at 300 K, so that element's motion is rough from there.
In ordering F2-1 50% of the rms force at 600 K isn't harmonic, so its values at that temperature and above are rough.
In ordering F2-25 59% of the rms force at 600 K isn't harmonic, so its values at that temperature and above are rough.
For K in ordering F2-25 41% of the rms force isn't harmonic at 300 K, so that element's motion is rough from there.
No separate long-range electric term is added to the phonons, so the splitting of longitudinal from transverse optical modes is missing at Γ and rough near it.
